# Self-consistent phonons for S3: TlPd2Cl5

Its self-consistent runs, the preliminary ones and those for corrections included. Energies and band edges depend on the cutoff and k-points, and different programs and functionals share no zero. A gap that is reported also takes in k-points off these meshes
| Program | Functional | Cutoff (eV) | Cell | Å³/atom | k-points | Energy (eV) | Band edges on its mesh (eV) | Pressure (GPa) | Largest force (eV/Å) |
| --- | --- | --- | --- | --- | --- | --- | --- | --- | --- |
| Our DFT code | r2scan+rvv10 | 500 | Tl2Pd4Cl10 | 23.811 | 18 | −61688.45669 | 5.4531 6.5808 | 0.016 | 0.0285 |
| Our DFT code | r2scan+rvv10 | 500 | Tl2Pd4Cl10 | 23.782 | 18 | −61688.45722 | 5.4642 6.5903 | 0.000 | 0.0004 |
| Our DFT code | r2scan+rvv10 | 500 | Tl2Pd4Cl10 | 23.782 | 61 | −61688.45729 | 5.4513 6.5390 | 0.000 | 0.0005 |
| Our DFT code | r2scan+rvv10 | 500 | Tl2Pd4Cl10 | 23.782 | 20 | −61688.45723 | 5.4645 6.5451 | 0.001 | 0.0005 |
| Our DFT code | r2scan+rvv10 | 500 | Tl4Pd8Cl20 | 26.000 | 10 | −123371.72033 | 4.5547 5.2773 | 0.251 | 4.7117 |
| Our DFT code | r2scan+rvv10 | 500 | Tl4Pd8Cl20 | 26.000 | 10 | −123372.91450 | 4.4047 5.2478 | −0.025 | 3.2105 |
| Our DFT code | r2scan+rvv10 | 500 | Tl4Pd8Cl20 | 26.000 | 10 | −123373.08269 | 4.5748 5.3386 | −0.543 | 2.8747 |
| Our DFT code | r2scan+rvv10 | 500 | Tl4Pd8Cl20 | 26.000 | 10 | −123371.08564 | 4.8049 5.0282 | −0.121 | 4.4743 |
| Our DFT code | r2scan+rvv10 | 500 | Tl4Pd8Cl20 | 26.000 | 10 | −123373.15394 | 4.5895 5.2164 | −0.709 | 4.3378 |
| Our DFT code | r2scan+rvv10 | 500 | Tl4Pd8Cl20 | 26.000 | 10 | −123373.10844 | 4.3337 5.2037 | −1.552 | 2.4120 |
| Our DFT code | r2scan+rvv10 | 500 | Tl4Pd8Cl20 | 26.000 | 10 | −123372.89577 | 4.4388 5.2294 | −0.263 | 2.6354 |
| Our DFT code | r2scan+rvv10 | 500 | Tl4Pd8Cl20 | 26.000 | 10 | −123372.49680 | 4.4145 5.1656 | −0.556 | 4.0335 |
| Our DFT code | r2scan+rvv10 | 500 | Tl4Pd8Cl20 | 26.000 | 10 | −123372.51501 | 4.4273 5.2076 | −1.768 | 4.5451 |
| Our DFT code | r2scan+rvv10 | 500 | Tl4Pd8Cl20 | 26.000 | 10 | −123372.19371 | 4.3485 5.2138 | −0.395 | 4.1265 |
| Our DFT code | r2scan+rvv10 | 500 | Tl4Pd8Cl20 | 26.000 | 10 | −123372.70374 | 4.5390 5.1738 | −1.119 | 2.9113 |
| Our DFT code | r2scan+rvv10 | 500 | Tl4Pd8Cl20 | 26.000 | 10 | −123371.74346 | 4.8809 5.1730 | −0.996 | 4.1398 |
| Our DFT code | r2scan+rvv10 | 500 | Tl4Pd8Cl20 | 26.000 | 10 | −123373.31357 | 4.5573 5.2757 | −1.322 | 3.5376 |
| Our DFT code | r2scan+rvv10 | 500 | Tl4Pd8Cl20 | 26.000 | 10 | −123372.98790 | 4.5086 5.3497 | −0.008 | 4.4138 |
